# Thermal expansion and heat capacity: SrMnAg2I8, polymorph S55

The nominal charges in SrMnAg2I8 are Sr +2, Mn +4, Ag +1 and I -1.

Thermal expansion and heat capacity of polymorph S55, from harmonic phonons in the learned potential
| T (K) | Heat capacity at a fixed cell (J/(K mol of atoms)) | Vibrational entropy (J/(K mol of atoms)) |
| --- | --- | --- |
| 50 | 16.12 | 13.64 |
| 100 | 21.80 | 27.01 |
| 150 | 23.41 | 36.21 |
| 200 | 24.04 | 43.04 |
| 250 | 24.35 | 48.44 |
| 300 | 24.52 | 52.90 |
| 350 | 24.62 | 56.69 |
| 400 | 24.69 | 59.98 |
| 450 | 24.74 | 62.89 |
| 500 | 24.77 | 65.50 |
| 600 | 24.82 | 70.02 |
| 700 | 24.84 | 73.85 |
| 800 | 24.86 | 77.17 |
| 900 | 24.87 | 80.10 |
| 1000 | 24.88 | 82.72 |

Limits and warnings
Polymorph S55's thermal expansion couldn't be calculated. To first order, warming to 300 K would strain it by 0.9% in the mean and 4.8% along one direction, and that theory is used only up to 1.7% and 3%. On the 20×8×4 mesh that gives the expansion, which can miss softer modes between its points, its lowest interpolated branch reaches 0.28i THz, and so soft a branch can make the strains from warming far too large.
With the force constants interpolated between the supercell's own wave vectors, S55 has imaginary modes down to 0.32i THz, which are left out of any sum that meets them. At q = (0, 0, 1/2) in the conventional cell's reciprocal axes, interpolation gives 0.32i THz, and a supercell that holds that wave vector gives 0.22 THz. So that mode is an artefact of the interpolation. False softness tends to overstate the atoms' thermal motion, and makes other values that hang on the lowest modes less sure.
The potential has no spins, so magnetic order, its heat capacity and its coupling to the lattice are left out.
In S55 44% of the rms force at 300 K isn't harmonic, so its values at that temperature and above are rough.
For Ag in S55 44% of the rms force isn't harmonic at 100 K, so that element's motion is rough from there.
No separate long-range electric term is added to the phonons, so the splitting of longitudinal from transverse optical modes is missing at Γ and rough near it.
Values above room temperature assume that the phase survives.

Wall time and hardware
The relaxation and the phonons at rest, under strain and at each volume, with their tests, in the learned potential, for S55 (24 atoms in the cell): 7 s on one H100 and 20 CPU cores, both shared with up to five other calculations.
